# Phonons of HgHNO4 in DFT: Na3Hg2HN6O19

Calculated with VASP (r²SCAN+rVV10) and phonopy.

## The displacements

| Run | Atom | Displacement (Å) | Energy above the undisplaced cell (meV) | Restoring force over displacement (eV/Å²) | Electronic steps |
| --- | --- | --- | --- | --- | --- |
| 1 | H 1 | −0.0135 −0.0148 −0.0000 | 3.64 | 17.207 | 9 |
| 2 | H 1 | −0.0062 0.0136 0.0133 | 0.89 | 3.750 | 9 |
| 3 | H 1 | −0.0063 0.0136 −0.0133 | 3.12 | 13.118 | 9 |
| 4 | H 4 | −0.0135 −0.0148 −0.0000 | 4.20 | 16.975 | 9 |
| 5 | H 4 | −0.0062 0.0136 0.0133 | 1.45 | 3.544 | 9 |
| 6 | H 4 | −0.0063 0.0136 −0.0133 | 2.97 | 12.943 | 9 |
| 7 | N 13 | −0.0135 −0.0148 −0.0000 | 13.50 | 64.480 | 9 |
| 8 | N 13 | −0.0062 0.0136 0.0133 | 6.04 | 27.094 | 9 |
| 9 | N 13 | −0.0063 0.0136 −0.0133 | 15.68 | 78.269 | 9 |
| 10 | N 16 | −0.0135 −0.0148 −0.0000 | 10.94 | 51.803 | 9 |
| 11 | N 16 | −0.0062 0.0136 0.0133 | 13.78 | 67.709 | 9 |
| 12 | N 16 | −0.0063 0.0136 −0.0133 | 9.29 | 43.808 | 9 |
| 13 | O 25 | −0.0135 −0.0148 −0.0000 | 7.80 | 37.950 | 9 |
| 14 | O 25 | −0.0062 0.0136 0.0133 | 1.77 | 5.445 | 9 |
| 15 | O 25 | −0.0063 0.0136 −0.0133 | 3.44 | 14.982 | 9 |
| 16 | O 28 | −0.0135 −0.0148 −0.0000 | 3.16 | 14.036 | 9 |
| 17 | O 28 | −0.0062 0.0136 0.0133 | 3.82 | 16.954 | 9 |
| 18 | O 28 | −0.0063 0.0136 −0.0133 | 4.92 | 20.988 | 9 |
| 19 | O 37 | −0.0135 −0.0148 −0.0000 | 8.63 | 38.437 | 9 |
| 20 | O 37 | −0.0062 0.0136 0.0133 | 0.99 | 4.536 | 9 |
| 21 | O 37 | −0.0063 0.0136 −0.0133 | 7.33 | 34.913 | 9 |
| 22 | O 40 | −0.0135 −0.0148 −0.0000 | 3.52 | 14.364 | 9 |
| 23 | O 40 | −0.0062 0.0136 0.0133 | 10.18 | 50.302 | 9 |
| 24 | O 40 | −0.0063 0.0136 −0.0133 | 2.79 | 13.938 | 9 |
| 25 | O 49 | −0.0135 −0.0148 −0.0000 | 2.68 | 13.323 | 9 |
| 26 | O 49 | −0.0062 0.0136 0.0133 | 1.64 | 4.874 | 9 |
| 27 | O 49 | −0.0063 0.0136 −0.0133 | 10.73 | 48.986 | 9 |
| 28 | O 52 | −0.0135 −0.0148 −0.0000 | 6.90 | 33.530 | 9 |
| 29 | O 52 | −0.0062 0.0136 0.0133 | 6.84 | 29.639 | 9 |
| 30 | O 52 | −0.0063 0.0136 −0.0133 | 3.03 | 11.133 | 9 |
| 31 | O 61 | −0.0135 −0.0148 −0.0000 | 6.14 | 29.513 | 9 |
| 32 | O 61 | −0.0062 0.0136 0.0133 | 2.68 | 11.619 | 9 |
| 33 | O 61 | −0.0063 0.0136 −0.0133 | 4.66 | 21.654 | 9 |
| 34 | O 64 | −0.0135 −0.0148 −0.0000 | 5.84 | 25.564 | 9 |
| 35 | O 64 | −0.0062 0.0136 0.0133 | 3.01 | 12.459 | 9 |
| 36 | O 64 | −0.0063 0.0136 −0.0133 | 5.39 | 24.084 | 9 |
| 37 | Hg 73 | −0.0135 −0.0148 −0.0000 | 3.52 | 15.043 | 9 |
| 38 | Hg 73 | −0.0062 0.0136 0.0133 | 4.48 | 19.937 | 9 |
| 39 | Hg 73 | −0.0063 0.0136 −0.0133 | 1.62 | 5.546 | 9 |
| 40 | Hg 76 | −0.0135 −0.0148 −0.0000 | 2.51 | 10.607 | 9 |
| 41 | Hg 76 | −0.0062 0.0136 0.0133 | 1.56 | 5.477 | 9 |
| 42 | Hg 76 | −0.0063 0.0136 −0.0133 | 5.14 | 23.432 | 9 |
| 43 | H 1 | 0.0135 0.0148 0.0000 | 4.07 | 16.692 | 9 |
| 44 | H 1 | 0.0062 −0.0136 −0.0133 | 1.58 | 3.991 | 9 |
| 45 | H 1 | 0.0063 −0.0136 0.0133 | 3.02 | 12.908 | 9 |
| 46 | H 4 | 0.0135 0.0148 0.0000 | 3.75 | 18.137 | 9 |
| 47 | H 4 | 0.0062 −0.0136 −0.0133 | 0.86 | 3.418 | 9 |
| 48 | H 4 | 0.0063 −0.0136 0.0133 | 3.11 | 12.850 | 9 |
| 49 | N 13 | 0.0135 0.0148 0.0000 | 13.12 | 64.086 | 9 |
| 50 | N 13 | 0.0062 −0.0136 −0.0133 | 5.71 | 27.071 | 9 |
| 51 | N 13 | 0.0063 −0.0136 0.0133 | 15.63 | 73.871 | 9 |
| 52 | N 16 | 0.0135 0.0148 0.0000 | 11.19 | 54.252 | 9 |
| 53 | N 16 | 0.0062 −0.0136 −0.0133 | 15.00 | 71.767 | 9 |
| 54 | N 16 | 0.0063 −0.0136 0.0133 | 8.87 | 42.365 | 9 |
| 55 | O 25 | 0.0135 0.0148 0.0000 | 7.44 | 33.705 | 9 |
| 56 | O 25 | 0.0062 −0.0136 −0.0133 | 1.30 | 5.301 | 9 |
| 57 | O 25 | 0.0063 −0.0136 0.0133 | 3.48 | 14.943 | 9 |
| 58 | O 28 | 0.0135 0.0148 0.0000 | 3.43 | 14.267 | 9 |
| 59 | O 28 | 0.0062 −0.0136 −0.0133 | 3.95 | 17.279 | 9 |
| 60 | O 28 | 0.0063 −0.0136 0.0133 | 4.65 | 22.283 | 9 |
| 61 | O 37 | 0.0135 0.0148 0.0000 | 8.58 | 43.055 | 9 |
| 62 | O 37 | 0.0062 −0.0136 −0.0133 | 1.80 | 4.771 | 9 |
| 63 | O 37 | 0.0063 −0.0136 0.0133 | 6.97 | 31.923 | 9 |
| 64 | O 40 | 0.0135 0.0148 0.0000 | 3.15 | 14.361 | 9 |
| 65 | O 40 | 0.0062 −0.0136 −0.0133 | 9.46 | 43.427 | 9 |
| 66 | O 40 | 0.0063 −0.0136 0.0133 | 3.71 | 13.942 | 9 |
| 67 | O 49 | 0.0135 0.0148 0.0000 | 3.58 | 13.352 | 9 |
| 68 | O 49 | 0.0062 −0.0136 −0.0133 | 1.20 | 4.692 | 9 |
| 69 | O 49 | 0.0063 −0.0136 0.0133 | 11.34 | 56.922 | 9 |
| 70 | O 52 | 0.0135 0.0148 0.0000 | 6.87 | 30.728 | 9 |
| 71 | O 52 | 0.0062 −0.0136 −0.0133 | 6.38 | 31.798 | 9 |
| 72 | O 52 | 0.0063 −0.0136 0.0133 | 2.38 | 11.237 | 9 |
| 73 | O 61 | 0.0135 0.0148 0.0000 | 6.45 | 28.800 | 9 |
| 74 | O 61 | 0.0062 −0.0136 −0.0133 | 2.76 | 10.967 | 9 |
| 75 | O 61 | 0.0063 −0.0136 0.0133 | 5.15 | 22.803 | 9 |
| 76 | O 64 | 0.0135 0.0148 0.0000 | 5.40 | 26.015 | 9 |
| 77 | O 64 | 0.0062 −0.0136 −0.0133 | 3.02 | 13.083 | 9 |
| 78 | O 64 | 0.0063 −0.0136 0.0133 | 5.00 | 23.213 | 9 |
| 79 | Hg 73 | 0.0135 0.0148 0.0000 | 3.40 | 14.988 | 9 |
| 80 | Hg 73 | 0.0062 −0.0136 −0.0133 | 4.37 | 19.732 | 9 |
| 81 | Hg 73 | 0.0063 −0.0136 0.0133 | 1.52 | 5.523 | 9 |
| 82 | Hg 76 | 0.0135 0.0148 0.0000 | 2.66 | 10.647 | 9 |
| 83 | Hg 76 | 0.0062 −0.0136 −0.0133 | 1.58 | 5.634 | 9 |
| 84 | Hg 76 | 0.0063 −0.0136 0.0133 | 5.14 | 23.357 | 9 |

## The run that the report quotes

```
DAV:   3    -0.105638793644E+04   -0.11328E-01   -0.22391E-01  9024   0.151E+00    0.125E+00
DAV:   4    -0.105638829644E+04   -0.36000E-03   -0.44225E-02  9472   0.877E-01    0.623E-01
DAV:   5    -0.105638583372E+04    0.24627E-02   -0.66018E-03  8728   0.312E-01    0.135E-01
DAV:   6    -0.105638576742E+04    0.66304E-04   -0.27469E-03  9328   0.139E-01    0.568E-02
DAV:   7    -0.105638576619E+04    0.12276E-05   -0.17967E-04  8392   0.519E-02    0.229E-02
DAV:   8    -0.105638577055E+04   -0.43604E-05   -0.22173E-05  6536   0.165E-02    0.907E-03
DAV:   9    -0.105638577146E+04   -0.90306E-06   -0.26790E-06  4056   0.698E-03
   1 F= -.10563858E+04 E0= -.10563858E+04  d E =-.987430E-58
```

```
  FREE ENERGIE OF THE ION-ELECTRON SYSTEM (eV)
  ---------------------------------------------------
  free  energy   TOTEN  =     -1056.38577146 eV

  energy  without entropy=    -1056.38577146  energy(sigma->0) =    -1056.38577146
 POSITION                                       TOTAL-FORCE (eV/Angst)
 -----------------------------------------------------------------------------------
     -7.82254      6.15882     -0.39423        -0.021880     -0.008688      0.012601
     -7.82254     -0.98173     -0.39423        -0.019237      0.001404      0.013938
     -4.50980      6.15882      6.57855        -0.019902     -0.000450      0.015205
    -10.16868      2.58855     -3.15240         0.022775      0.002523     -0.014163
     -3.63474      2.58855     -3.12831         0.019586      0.002223     -0.022279
     -6.85594      2.58855      3.82038         0.019841      0.000140     -0.014333
     -8.55808      0.98173     -6.62675         0.020510     -0.002695     -0.013470
     -5.24534      8.12229      0.34604         0.091746     -0.020734      0.001728
     -5.24534      0.98173      0.34604         0.020347     -0.001678     -0.014333
     -6.21194      4.55201     -3.86857        -0.017519     -0.003097      0.011399
     -9.43314      4.55201      3.08011        -0.024348     -0.000603      0.013662
     -2.89920      4.55201      3.10421        -0.020131     -0.000995      0.014273
     -7.32200     -1.13985      2.88816         0.003224      0.005428     -0.016191
     -4.10080      6.00070     -4.06052         0.001892     -0.002929     -0.015584
     -7.32200      6.00070      2.88816         0.012730     -0.001633     -0.006515
     -7.35033      9.55735      0.52471        -0.318774      1.117816      0.891990
     -7.35648      2.43042      0.53798        -0.003421      0.004108      0.016292
     -7.35648     -4.71013      0.53798        -0.003776      0.004674      0.015769
     -5.74588      1.13985     -2.93636        -0.000054      0.007644      0.012526
     -8.96708      1.13985      4.01232        -0.006090     -0.004562      0.013976
     -5.74588      8.28041     -2.93636        -0.004149      0.001252      0.003097
     -5.71140     11.85069     -0.58618         0.002631      0.004770     -0.000047
     -5.71140      4.71013     -0.58618         0.010884     -0.017407     -0.023889
     -5.71140     -2.43042     -0.58618         0.006668     -0.007771     -0.016920
     -6.14903     -0.76451      3.19899         0.000824     -0.006256     -0.007361
     -9.46176     -0.76451     -3.77379         0.001817     -0.005222     -0.008763
     -6.14903      6.37605      3.19899        -0.002286     -0.006714     -0.013717
     -8.52946      9.94633      0.22716         0.169867     -0.210137     -0.117028
     -8.52946      2.80577      0.22716        -0.001313     -0.006403      0.009438
     -1.99552      2.80577      0.25125        -0.001819     -0.006509      0.010395
     -6.91885      0.76451     -3.24719        -0.005700      0.003649      0.009187
     -3.60612      7.90507      3.72559         0.001554      0.006293      0.008726
     -6.91885      7.90507     -3.24719        -0.001663      0.007372      0.014857
    -11.07236      4.33479     -0.29945         0.001470      0.007713     -0.014717
     -4.53842      4.33479     -0.27535        -0.005767      0.010629     -0.009290
     -4.53842     -2.80577     -0.27535        -0.000462      0.008365     -0.010505
     -7.79538     -2.15072      3.46331         0.006169      0.017227      0.013647
     -4.57418      4.98984     -3.48537         0.005585      0.023357      0.013994
     -7.79538      4.98984      3.46331         0.006120      0.024037      0.009465
     -6.88310      1.41956     -0.03716        -0.005940      0.018497     -0.012470
     -6.88310     -5.72100     -0.03716        -0.005480      0.019293     -0.012729
     -6.88310      8.56012     -0.03716         0.245815     -0.537572     -0.371757
     -5.27250      2.15072     -3.51150        -0.010794     -0.024269     -0.008173
     -8.49370      2.15072      3.43718        -0.004262     -0.018434     -0.012255
     -5.27250      9.29128     -3.51150        -0.006956     -0.021460     -0.011504
     -6.18478     -1.41956     -0.01103         0.004391     -0.017004      0.015357
     -6.18478     12.86156     -0.01103         0.010748     -0.024712      0.003326
     -6.18478      5.72100     -0.01103         0.000906     -0.008700      0.016197
     -4.74770      6.63597     -4.90040        -0.011461     -0.017506      0.000949
     -7.96891      6.63597      2.04828        -0.010987     -0.014909     -0.008799
     -7.96891     -0.50459      2.04828        -0.010073     -0.020114      0.001026
     -6.70958     -4.07487      1.37786         0.009789     -0.019925     -0.000187
     -6.70958     10.20625      1.37786        -0.082147     -0.364204     -0.373477
     -6.70958      3.06569      1.37786         0.010859     -0.019501     -0.000569
     -5.09897      7.64515     -2.09648         0.010300      0.019271      0.007758
     -5.09897      0.50459     -2.09648         0.011713      0.015264      0.002399
     -8.32018      0.50459      4.85220         0.012723      0.019317     -0.000007
     -6.35830      4.07487     -1.42606        -0.010417      0.024525      0.004821
     -6.35830     -3.06569     -1.42606        -0.010935      0.020726      0.000982
     -6.35830     11.21543     -1.42606        -0.011140      0.014161     -0.004356
     -9.23116      2.63027     -2.83247        -0.019611      0.001659     -0.001871
     -2.69722      2.63027     -2.80837        -0.014036      0.001664      0.005550
     -5.91843      2.63027      4.14031        -0.015339     -0.001905     -0.009305
     -8.76005      6.20055     -0.71416         0.024778      0.015338      0.005457
     -8.76005     -0.94000     -0.71416         0.015653      0.003411      0.004913
     -2.22611     -0.94000     -0.69007         0.016164      0.004756      0.002500
     -7.14945      4.51028     -4.18851         0.014462      0.000567      0.005699
    -10.37066      4.51028      2.76018         0.024399      0.005866      0.005681
     -3.83672      4.51028      2.78427         0.017535     -0.001490      0.002413
    -10.84177      8.08056      0.64187        -0.019348     -0.004284     -0.004341
     -4.30783      8.08056      0.66597        -0.056967     -0.009568     -0.026290
     -4.30783      0.94000      0.66597        -0.017743      0.000346     -0.001741
     -8.95937      4.49426     -1.92110         0.003600     -0.005591     -0.004662
     -2.42543      4.49426     -1.89701         0.005513     -0.005171     -0.005055
     -5.64663      4.49426      5.05168         0.007716     -0.003702      0.012563
     -9.03185      0.92398     -1.62553         0.001909     -0.003521     -0.002287
     -2.49791      0.92398     -1.60143        -0.004957      0.000021     -0.000749
     -9.03185      8.06454     -1.62553        -0.047260      0.000238     -0.015015
     -7.42125      2.64630     -5.09987         0.008678      0.000269     -0.004131
    -10.64245      2.64630      1.84881        -0.034547      0.018936      0.006200
     -4.10851      2.64630      1.87291        -0.006407      0.000617     -0.003332
     -4.03603     -0.92398      1.57734         0.006665     -0.002648     -0.001831
    -10.56997      6.21658      1.55324        -0.002856     -0.000843      0.003318
     -4.03603      6.21658      1.57734         0.007400     -0.003851      0.002723
 -----------------------------------------------------------------------------------
    total drift:                                0.000488     -0.000757     -0.000937
```

## Frequencies at the wave vectors that the supercell holds, in THz

(−0.333, 0.333, −0.333): 1.10 1.20 1.29 1.41 1.44 1.50 1.65 1.76 1.86 2.00 2.20 2.43 2.58 2.76 2.87 3.12 3.23 3.41 3.53 3.55 3.73 3.88 4.14 4.22 4.33 4.40 4.55 4.64 4.71 4.94 5.65 5.74 5.84 5.91 6.31 6.49 6.65 6.89 7.09 7.43 11.43 11.61 12.39 12.63 14.87 14.96 15.97 16.01 21.50 21.50 21.55 21.55 22.16 22.17 22.24 22.25 24.12 24.15 24.40 24.43 25.77 25.80 25.91 26.12 32.05 32.06 32.12 32.15 34.04 34.18 34.24 34.43 39.19 39.32 39.82 40.04 42.45 42.65 43.17 43.50 96.73 96.85 97.17 97.38
